# Phonons of PbO2 in DFT: Li2Pb3XeO9

Calculated with VASP (r²SCAN+rVV10) and phonopy.

## The displacements

| Run | Atom | Displacement (Å) | Energy above the undisplaced cell (meV) | Restoring force over displacement (eV/Å²) | Electronic steps |
| --- | --- | --- | --- | --- | --- |
| 1 | O 1 | −0.0173 −0.0101 0.0000 | 3.48 | 5.759 | 9 |
| 2 | O 1 | −0.0173 0.0101 0.0000 | 5.39 | 14.936 | 8 |
| 3 | O 1 | 0.0000 −0.0095 −0.0176 | 4.64 | 10.808 | 9 |
| 4 | Pb 65 | −0.0173 −0.0101 0.0000 | 5.90 | 17.218 | 9 |
| 5 | Pb 65 | 0.0000 −0.0095 −0.0176 | 6.29 | 19.343 | 8 |
| 6 | O 1 | 0.0173 0.0101 0.0000 | 3.67 | 5.856 | 9 |
| 7 | O 1 | 0.0173 −0.0101 0.0000 | 5.35 | 14.731 | 9 |
| 8 | O 1 | 0.0000 0.0095 0.0176 | 4.55 | 11.002 | 9 |
| 9 | Pb 65 | 0.0173 0.0101 0.0000 | 5.88 | 17.488 | 8 |
| 10 | Pb 65 | 0.0000 0.0095 0.0176 | 6.23 | 19.017 | 9 |

Beyond their steps' own cost, the displaced supercells lie about 2.4 meV above the undisplaced one, or 0.025 meV/atom. The energies that are counted from it include that offset.

## The run that the report quotes

```
DAV:   2    -0.224422521186E+04   -0.17621E+00   -0.24555E+00 15200   0.613E+00    0.200E+00
DAV:   3    -0.224423470374E+04   -0.94919E-02   -0.91616E-02 14200   0.151E+00    0.511E-01
DAV:   4    -0.224423735465E+04   -0.26509E-02   -0.14854E-02 14776   0.711E-01    0.105E-01
DAV:   5    -0.224423765655E+04   -0.30190E-03   -0.25239E-03 13584   0.271E-01    0.651E-02
DAV:   6    -0.224423766204E+04   -0.54939E-05   -0.45169E-04 15080   0.115E-01    0.245E-02
DAV:   7    -0.224423763437E+04    0.27674E-04   -0.59772E-05 11768   0.484E-02    0.790E-03
DAV:   8    -0.224423763596E+04   -0.15849E-05   -0.55228E-06  5936   0.166E-02
   1 F= -.22442376E+04 E0= -.22442369E+04  d E =-.146846E-02
```

```
  FREE ENERGIE OF THE ION-ELECTRON SYSTEM (eV)
  ---------------------------------------------------
  free  energy   TOTEN  =     -2244.23763596 eV

  energy  without entropy=    -2244.23616749  energy(sigma->0) =    -2244.23690172
 POSITION                                       TOTAL-FORCE (eV/Angst)
 -----------------------------------------------------------------------------------
    -11.27279      3.50824     -3.12175        -0.051593     -0.041317     -0.080002
     -6.22547     -2.40593     -3.12175        -0.002580     -0.003727      0.005738
    -11.27279     -2.40593     -3.12175        -0.002861     -0.002879      0.005943
    -16.32012     -2.40593     -3.12175        -0.005810     -0.006461      0.005985
    -11.27279     -8.32011     -8.58898        -0.002796     -0.003580      0.007375
     -6.22547     -2.40593     -8.58898         0.003385     -0.007213      0.009085
    -11.27279     -2.40593     -8.58898        -0.004355     -0.009091      0.015102
    -16.32012     -2.40593     -8.58898        -0.003517     -0.004180      0.006543
     -3.70181     -0.55115     -2.34549        -0.002213     -0.002060     -0.016514
     -8.74913     -0.55115     -2.34549        -0.000235      0.014719     -0.004502
    -13.79645     -0.55115     -2.34549         0.000584      0.006405     -0.006883
    -18.84378     -0.55115     -2.34549         0.008408      0.004028     -0.029941
    -13.79645     -6.46533     -7.81272        -0.001800      0.004857     -0.004907
     -8.74913     -0.55115     -7.81272        -0.001545      0.008705      0.001492
    -13.79645     -0.55115     -7.81272        -0.003735      0.003366     -0.004529
     -8.74913     -6.46533     -7.81272        -0.004031      0.002890     -0.005184
     -1.34552     -0.55115     -0.38813         0.059935     -0.056320     -0.050537
     -6.39284     -0.55115     -0.38813         0.002648      0.004564      0.005135
    -11.44016     -0.55115     -0.38813         0.003796      0.004012      0.004982
    -16.48748     -0.55115     -0.38813         0.008758      0.005653      0.000525
    -11.44016     -6.46533     -5.85536         0.003121     -0.001562      0.013411
     -6.39284     -0.55115     -5.85536         0.002561      0.005435      0.007098
    -11.44016     -0.55115     -5.85536         0.001708      0.006261      0.008645
     -6.39284     -6.46533     -5.85536         0.000967      0.004438      0.007436
     -3.86918     -2.40593     -5.07911         0.011625     -0.001399      0.000002
     -8.91650     -2.40593     -5.07911         0.003066     -0.003131     -0.004623
    -13.96382     -2.40593     -5.07911         0.001329     -0.004868     -0.005933
    -19.01115     -2.40593     -5.07911        -0.003954     -0.009399      0.004384
    -13.96382     -8.32011    -10.54634         0.002662     -0.003686     -0.006520
     -8.91650     -2.40593    -10.54634        -0.032540      0.001856     -0.061154
    -13.96382     -2.40593    -10.54634        -0.004378     -0.010411     -0.006971
     -8.91650     -8.32011    -10.54634         0.004187     -0.001111     -0.005743
    -11.27279      2.40593     -0.38813        -0.009055     -0.001465     -0.015134
     -6.22547     -3.50824     -0.38813        -0.001343      0.005980      0.005299
    -11.27279     -3.50824     -0.38813        -0.000011      0.013500      0.006554
     -6.22547      2.40593     -0.38813        -0.007697      0.001727     -0.001548
     -1.17815     -3.50824     -5.85536         0.000999      0.008344      0.015381
     -6.22547     -3.50824     -5.85536         0.000150      0.005961      0.007880
    -11.27279     -3.50824     -5.85536        -0.003103      0.002571      0.007098
    -16.32012     -3.50824     -5.85536        -0.003451      0.003773      0.006857
    -13.79645      0.55115     -5.07911        -0.001742     -0.003744     -0.005100
     -8.74913     -5.36302     -5.07911        -0.002672     -0.006036     -0.006108
    -13.79645     -5.36302     -5.07911        -0.003244     -0.004179     -0.006489
     -8.74913      0.55115     -5.07911        -0.005822     -0.000474      0.000445
     -3.70181     -5.36302    -10.54634        -0.017274      0.004279      0.000084
     -8.74913     -5.36302    -10.54634        -0.000139     -0.007592     -0.013989
    -13.79645     -5.36302    -10.54634        -0.002250     -0.006626     -0.005278
    -18.84378     -5.36302    -10.54634         0.004304      0.009193     -0.003232
    -11.44016      0.55115     -3.12175         0.011576      0.006740      0.003706
     -6.39284     -5.36302     -3.12175         0.000993     -0.004226      0.007131
    -11.44016     -5.36302     -3.12175         0.002865     -0.015720     -0.004214
     -6.39284      0.55115     -3.12175        -0.003581     -0.001186      0.010854
     -1.34552     -5.36302     -8.58898         0.001858      0.001424      0.014022
     -6.39284     -5.36302     -8.58898         0.000787     -0.006107      0.006247
    -11.44016     -5.36302     -8.58898         0.002394     -0.005995      0.005856
    -16.48748     -5.36302     -8.58898         0.004124     -0.004361      0.006355
     -3.86918     -3.50824     -2.34549         0.005449      0.005495     -0.008915
     -8.91650     -3.50824     -2.34549         0.003217      0.005117     -0.007603
    -13.96382     -3.50824     -2.34549         0.002942      0.004064     -0.005660
     -8.91650      2.40593     -2.34549         0.025414     -0.037315     -0.048190
     -3.86918     -3.50824     -7.81272         0.004249      0.005821     -0.002763
     -8.91650     -3.50824     -7.81272         0.005938      0.001229      0.001360
    -13.96382     -3.50824     -7.81272         0.002464      0.004031     -0.005280
     -8.91650     -9.42242     -7.81272         0.002064      0.007477     -0.002316
    -10.09465      4.02214     -1.38440        -0.026085      0.166746      0.350454
     -5.04732     -1.88252     -1.36681         0.000544      0.000094      0.004638
    -10.09465     -1.88252     -1.36681        -0.003691     -0.004213      0.002309
    -15.14197     -1.88252     -1.36681        -0.001970      0.005115      0.002140
    -10.09465     -7.79670     -6.83404         0.002274      0.001805     -0.009256
     -5.04732     -1.88252     -6.83404        -0.002437      0.001025     -0.004704
    -10.09465     -1.88252     -6.83404         0.000548      0.000858     -0.008035
    -15.14197     -1.88252     -6.83404         0.003154      0.002372     -0.000872
     -2.52366     -1.07456     -4.10043        -0.033012      0.029824     -0.016925
     -7.57098     -1.07456     -4.10043         0.000102     -0.007673     -0.003394
    -12.61831     -1.07456     -4.10043        -0.001482     -0.005898     -0.004344
    -17.66563     -1.07456     -4.10043         0.014599      0.012251     -0.007105
    -12.61831     -6.98874     -9.56766        -0.001194     -0.001229     -0.001378
     -7.57098     -1.07456     -9.56766        -0.031532     -0.017041     -0.022022
    -12.61831     -1.07456     -9.56766         0.027000      0.001026     -0.031332
     -7.57098     -6.98874     -9.56766         0.001499     -0.003190     -0.000414
    -10.09465      1.88252     -4.10043        -0.000023     -0.052337     -0.058983
     -5.04732     -4.03165     -4.10043        -0.003428     -0.004227      0.001057
    -10.09465     -4.03165     -4.10043         0.000630     -0.000175     -0.001168
    -15.14197     -4.03165     -4.10043         0.003544      0.000658     -0.002902
    -10.09465     -9.94583     -9.56766        -0.000308     -0.015696     -0.008374
     -5.04732     -4.03165     -9.56766         0.004052     -0.006692     -0.000180
    -10.09465     -4.03165     -9.56766         0.010676      0.034942     -0.010370
    -15.14197     -4.03165     -9.56766         0.000492      0.000407     -0.002421
    -12.61831      1.07456     -1.36681        -0.007039     -0.003179      0.011576
     -7.57098     -4.83961     -1.36681        -0.004133     -0.001097      0.011873
    -12.61831     -4.83961     -1.36681         0.017856     -0.020044      0.020762
     -7.57098      1.07456     -1.36681         0.024417     -0.018950      0.021746
     -2.52366     -4.83961     -6.83404        -0.001453     -0.003647     -0.005369
     -7.57098     -4.83961     -6.83404        -0.003002      0.004897     -0.000592
    -12.61831     -4.83961     -6.83404        -0.001784      0.007284     -0.000495
    -17.66563     -4.83961     -6.83404        -0.000020     -0.000511     -0.004169
 -----------------------------------------------------------------------------------
    total drift:                               -0.000155      0.000464      0.000266
```

## Frequencies at the wave vectors that the supercell holds, in THz

(0.000, 0.500, 0.000): 1.61 1.61 1.89 1.89 2.66 2.66 3.28 3.28 3.79 3.79 5.19 5.19 5.53 5.53 5.95 5.95 6.73 6.73 8.53 8.53 10.86 10.86 11.22 11.22 12.51 12.51 14.20 14.20 15.69 15.69 16.31 16.31 17.04 17.04 18.63 18.63

(−0.250, −0.250, 0.500): 1.70 1.73 2.23 2.29 2.72 3.05 3.44 3.52 4.11 4.14 4.47 4.83 5.32 5.65 6.23 6.50 7.12 7.80 7.89 8.47 11.12 11.50 12.24 12.44 13.03 13.39 13.70 14.13 14.55 15.06 15.60 16.24 17.80 18.18 18.41 18.71

(0.500, 0.500, 0.000): 1.74 1.74 1.74 1.74 3.19 3.19 3.19 3.19 4.78 4.78 4.78 4.78 5.61 5.61 5.61 5.61 7.66 7.66 7.66 7.66 12.17 12.17 12.17 12.17 13.35 13.35 13.35 13.35 14.79 14.79 14.79 14.79 18.44 18.44 18.44 18.44

(0.500, 0.000, 0.000): 2.12 2.12 2.37 2.37 3.14 3.14 3.46 3.46 3.97 3.97 4.19 4.19 5.50 5.50 5.78 5.78 7.92 7.92 7.94 7.94 10.53 10.53 12.03 12.03 12.21 12.21 14.26 14.26 14.80 14.80 15.50 15.50 18.36 18.36 18.65 18.65

Further known sources of error: the electrons' incomplete convergence.
